# A search for the first reaction for S3: Sm4Au3Br11

Its self-consistent runs, the preliminary ones and those for corrections included. Energies and band edges depend on the cutoff and k-points, and different programs and functionals share no zero
| Program | Functional | Cutoff (eV) | Cell | Å³/atom | k-points | Energy (eV) | Pressure (GPa) | Largest force (eV/Å) |
| --- | --- | --- | --- | --- | --- | --- | --- | --- |
| VASP | r2scan+rvv10 (spin, 4f in the core) | 500 | Sm2Br6 | 30.246 | 10 | −154.46553 |  | 0.8828 |
| VASP | r2scan+rvv10 (4f in the core) | 600 | Sm2Br6 | 29.302 | 6 | −154.70060 | 0.059 | 0.0165 |
| VASP | r2scan+rvv10 (4f in the core) | 600 | Sm2Br6 | 29.302 | 28 | −154.70686 | 0.064 | 0.0144 |
| VASP | r2scan+rvv10 (spin, 4f in the core) | 500 | Au1Pt4Sm1 | 18.050 | 8 | −287.64903 |  | 0.0192 |
| VASP | r2scan+rvv10 (spin, 4f in the core) | 600 | Au1Pt4Sm1 | 17.817 | 8 | −287.68715 | 0.141 | 0.0038 |
| VASP | r2scan+rvv10 (4f in the core) | 500 | Au1Pt4Sm1 | 17.817 | 16 | −287.77000 |  | 0.0680 |
| VASP | r2scan+rvv10 (spin, 4f in the core) | 500 | Au1Pt4Sm1 | 17.817 | 16 | −287.76999 |  | 0.0692 |
| VASP | r2scan+rvv10 (spin, 4f in the core) | 500 | Au1Pt4Sm1 | 17.817 | 16 | −287.76999 |  | 0.0689 |
| VASP | r2scan+rvv10 (spin, 4f in the core) | 600 | Au1Pt4Sm1 | 17.817 | 22 | −287.85743 | −0.319 | 0.0487 |
| VASP | r2scan+rvv10 (spin, 4f in the core) | 600 | Au1Pt4Sm1 | 17.817 | 22 | −287.85742 | −0.338 | 0.0484 |
| VASP | r2scan+rvv10 (spin, 4f in the core) | 500 | Sm1Pt2Au3 | 19.017 | 13 | −283.77817 |  | 0.0738 |
| VASP | r2scan+rvv10 (4f in the core) | 600 | Sm1Pt2Au3 | 18.614 | 18 | −283.91435 | −0.004 | 0.0050 |
| VASP | r2scan+rvv10 (spin, 4f in the core) | 500 | Sm1Pt2Au3 | 18.614 | 38 | −283.85450 |  | 0.0452 |
| VASP | r2scan+rvv10 (4f in the core) | 500 | Sm1Pt2Au3 | 18.614 | 38 | −283.85450 |  | 0.0447 |
| VASP | r2scan+rvv10 (4f in the core) | 600 | Sm1Pt2Au3 | 18.614 | 77 | −283.88923 | −0.076 | 0.0406 |
